# A search for the full decomposition for S42: TbPrHf2F14

Its self-consistent runs, the preliminary ones and those for corrections included. Energies and band edges depend on the cutoff and k-points, and different programs and functionals share no zero
| Program | Functional | Cutoff (eV) | Cell | Å³/atom | k-points | Energy (eV) | Pressure (GPa) | Largest force (eV/Å) |
| --- | --- | --- | --- | --- | --- | --- | --- | --- |
| VASP | r2scan+rvv10 (spin) | 500 | Hf4F16 | 11.810 | 11 | −317.80547 |  | 0.0531 |
| VASP | r2scan+rvv10 | 600 | Hf4F16 | 11.557 | 6 | −317.78260 | 0.009 | 0.0222 |
| VASP | r2scan+rvv10 | 600 | Hf4F16 | 11.557 | 32 | −317.78367 | 0.046 | 0.0213 |
| VASP | r2scan+rvv10 (spin) | 500 | Hf6F24 | 12.062 | 8 | −476.41559 |  | 0.1046 |
| VASP | r2scan+rvv10 | 600 | Hf6F24 | 11.857 | 6 | −476.40001 | 0.163 | 0.0254 |
| VASP | r2scan+rvv10 | 600 | Hf6F24 | 11.857 | 21 | −476.40093 | 0.190 | 0.0243 |
| VASP | r2scan+rvv10 (spin, 4f in the core) | 500 | Tb6Pr2 | 33.855 | 9 | −244.14743 |  | 0.0165 |
| VASP | r2scan+rvv10 (spin, 4f in the core) | 600 | Tb6Pr2 | 33.448 | 9 | −244.15512 | −0.009 | 0.0037 |
| VASP | r2scan+rvv10 (4f in the core) | 500 | Tb6Pr2 | 33.448 | 20 | −244.05222 |  | 0.0431 |
| VASP | r2scan+rvv10 (spin, 4f in the core) | 500 | Tb6Pr2 | 33.448 | 20 | −244.14825 |  | 0.0411 |
| VASP | r2scan+rvv10 (spin, 4f in the core) | 500 | Tb6Pr2 | 33.448 | 20 | −244.07727 |  | 0.0482 |
| VASP | r2scan+rvv10 (spin, 4f in the core) | 500 | Tb6Pr2 | 33.448 | 20 | −244.14825 |  | 0.0413 |
| VASP | r2scan+rvv10 (spin, 4f in the core) | 500 | Tb6Pr2 | 33.448 | 20 | −244.07727 |  | 0.0481 |
| VASP | r2scan+rvv10 (spin, 4f in the core) | 500 | Tb12Pr4 | 33.448 | 12 | −488.39203 |  | 0.0413 |
| VASP | r2scan+rvv10 (spin, 4f in the core) | 600 | Tb12Pr4 | 33.615 | 6 | −488.44856 | −0.011 | 0.0152 |
| VASP | r2scan+rvv10 (spin, 4f in the core) | 600 | Tb12Pr4 | 33.615 | 24 | −488.37851 | −0.100 | 0.0315 |
| VASP | r2scan+rvv10 (spin, 4f in the core) | 500 | Pr8Tb4 | 35.419 | 5 | −357.07136 |  | 0.0979 |
| VASP | r2scan+rvv10 (spin, 4f in the core) | 600 | Pr8Tb4 | 34.419 | 7 | −357.50278 | −0.006 | 0.0126 |
| VASP | r2scan+rvv10 (spin, 4f in the core) | 600 | Pr8Tb4 | 34.382 | 7 | −357.50562 | 0.031 | 0.0168 |
| VASP | r2scan+rvv10 (4f in the core) | 500 | Pr8Tb4 | 34.382 | 12 | −357.30565 |  | 0.0243 |
| VASP | r2scan+rvv10 (spin, 4f in the core) | 500 | Pr8Tb4 | 34.382 | 12 | −357.30624 |  | 0.0196 |
| VASP | r2scan+rvv10 (spin, 4f in the core) | 600 | Pr8Tb4 | 34.382 | 32 | −357.33138 | −0.133 | 0.0331 |
| VASP | r2scan+rvv10 (spin, 4f in the core) | 600 | Pr8Tb4 | 34.382 | 32 | −357.33383 | −0.115 | 0.0322 |
| VASP | r2scan+rvv10 (spin, 4f in the core) | 500 | Tb10Pr4 | 33.979 | 6 | −426.36162 |  | 0.0720 |
| VASP | r2scan+rvv10 (spin, 4f in the core) | 600 | Tb10Pr4 | 33.546 | 11 | −426.34609 | 0.020 | 0.0138 |
| VASP | r2scan+rvv10 (4f in the core) | 500 | Tb10Pr4 | 33.546 | 18 | −426.14851 |  | 0.1041 |
| VASP | r2scan+rvv10 (spin, 4f in the core) | 500 | Tb10Pr4 | 33.546 | 18 | −426.32033 |  | 0.0384 |
| VASP | r2scan+rvv10 (spin, 4f in the core) | 500 | Tb10Pr4 | 33.546 | 18 | −426.21167 |  | 0.1016 |
| VASP | r2scan+rvv10 (spin, 4f in the core) | 500 | Tb10Pr4 | 33.546 | 18 | −426.14900 |  | 0.1104 |
| VASP | r2scan+rvv10 (spin, 4f in the core) | 500 | Tb20Pr8 | 33.546 | 12 | −852.78929 |  | 0.0529 |
| VASP | r2scan+rvv10 (spin, 4f in the core) | 500 | Tb10Pr4 | 33.546 | 20 | −426.31403 |  | 0.0469 |
| VASP | r2scan+rvv10 (spin, 4f in the core) | 600 | Tb20Pr8 | 33.546 | 21 | −852.78131 | 0.074 | 0.0491 |
| VASP | r2scan+rvv10 (spin, 4f in the core) | 500 | Tb5Pr7 | 35.091 | 9 | −359.08671 |  | 0.0485 |
| VASP | r2scan+rvv10 (4f in the core) | 600 | Tb5Pr7 | 33.939 | 11 | −359.12897 | 0.020 | 0.0051 |
| VASP | r2scan+rvv10 (spin, 4f in the core) | 500 | Tb5Pr7 | 33.939 | 25 | −358.99277 |  | 0.0440 |
| VASP | r2scan+rvv10 (4f in the core) | 500 | Tb5Pr7 | 33.939 | 25 | −358.99277 |  | 0.0439 |
| VASP | r2scan+rvv10 (4f in the core) | 600 | Tb5Pr7 | 33.939 | 40 | −359.02759 | 0.129 | 0.0384 |
| VASP | r2scan+rvv10 (spin, 4f in the core) | 500 | Pr2Tb2 | 35.347 | 10 | −120.14423 |  | 0.0000 |
| VASP | r2scan+rvv10 (4f in the core) | 600 | Pr2Tb2 | 33.456 | 14 | −120.36671 | −0.021 | 0.0000 |
| VASP | r2scan+rvv10 (spin, 4f in the core) | 500 | Pr2Tb2 | 33.456 | 24 | −120.30351 |  | 0.0000 |
| VASP | r2scan+rvv10 (4f in the core) | 500 | Pr2Tb2 | 33.456 | 24 | −120.30352 |  | 0.0000 |
| VASP | r2scan+rvv10 (4f in the core) | 600 | Pr2Tb2 | 33.456 | 81 | −120.31537 | 0.005 | 0.0000 |
| VASP | r2scan+rvv10 (spin, 4f in the core) | 500 | Tb3Pr13 | 34.989 | 5 | −472.41729 |  | 0.0431 |
| VASP | r2scan+rvv10 (spin, 4f in the core) | 600 | Tb3Pr13 | 34.934 | 7 | −471.92758 | 0.005 | 0.0027 |
| VASP | r2scan+rvv10 (spin, 4f in the core) | 600 | Tb3Pr13 | 34.938 | 7 | −471.92765 | 0.002 | 0.0029 |
| VASP | r2scan+rvv10 (spin, 4f in the core) | 500 | Tb3Pr13 | 34.934 | 16 | −471.94023 |  | 0.0273 |
| VASP | r2scan+rvv10 (4f in the core) | 500 | Tb3Pr13 | 34.934 | 16 | −471.94022 |  | 0.0270 |
| VASP | r2scan+rvv10 (4f in the core) | 600 | Tb3Pr13 | 34.934 | 26 | −471.94797 | 0.043 | 0.0333 |
| VASP | r2scan+rvv10 (spin, 4f in the core) | 500 | Tb7Pr5 | 34.468 | 9 | −362.69760 |  | 0.0475 |
| VASP | r2scan+rvv10 (4f in the core) | 600 | Tb7Pr5 | 33.141 | 11 | −362.79899 | 0.022 | 0.0027 |
| VASP | r2scan+rvv10 (spin, 4f in the core) | 500 | Tb7Pr5 | 33.141 | 25 | −362.64253 |  | 0.0380 |
| VASP | r2scan+rvv10 (4f in the core) | 500 | Tb7Pr5 | 33.141 | 25 | −362.64241 |  | 0.0388 |
| VASP | r2scan+rvv10 (4f in the core) | 600 | Tb7Pr5 | 33.141 | 40 | −362.66596 | 0.168 | 0.0358 |
| VASP | r2scan+rvv10 (spin, 4f in the core) | 500 | Tb2Pr10 | 35.620 | 6 | −353.48598 |  | 0.0386 |
| VASP | r2scan+rvv10 (spin, 4f in the core) | 600 | Tb2Pr10 | 34.990 | 9 | −353.51787 | −0.004 | 0.0044 |
| VASP | r2scan+rvv10 (spin, 4f in the core) | 600 | Tb2Pr10 | 34.991 | 9 | −353.51787 | −0.004 | 0.0044 |
| VASP | r2scan+rvv10 (spin, 4f in the core) | 500 | Tb2Pr10 | 34.990 | 18 | −353.50146 |  | 0.0272 |
| VASP | r2scan+rvv10 (4f in the core) | 500 | Tb2Pr10 | 34.990 | 18 | −353.50146 |  | 0.0273 |
| VASP | r2scan+rvv10 (4f in the core) | 600 | Tb2Pr10 | 34.990 | 28 | −353.49841 | 0.104 | 0.0361 |
| VASP | r2scan+rvv10 (4f in the core) | 600 | Tb2Pr10 | 35.113 | 28 | −353.53452 | −0.004 | 0.0014 |
| VASP | r2scan+rvv10 (spin, 4f in the core) | 500 | Tb2Pr1 | 34.471 | 10 | −91.14122 |  | 0.0122 |
| VASP | r2scan+rvv10 (4f in the core) | 600 | Tb2Pr1 | 33.304 | 14 | −91.09291 | 0.012 | 0.0011 |
| VASP | r2scan+rvv10 (spin, 4f in the core) | 500 | Tb2Pr1 | 33.304 | 42 | −91.14940 |  | 0.0295 |
| VASP | r2scan+rvv10 (4f in the core) | 500 | Tb2Pr1 | 33.304 | 42 | −91.14891 |  | 0.0164 |
| VASP | r2scan+rvv10 (spin, 4f in the core) | 600 | Tb2Pr1 | 33.304 | 130 | −91.14329 | −0.293 | 0.0461 |
| VASP | r2scan+rvv10 (spin, 4f in the core) | 500 | Tb3Pr4 | 34.677 | 9 | −209.35022 |  | 0.0589 |
| VASP | r2scan+rvv10 (4f in the core) | 600 | Tb3Pr4 | 33.966 | 14 | −209.51532 | 0.004 | 0.0043 |
| VASP | r2scan+rvv10 (spin, 4f in the core) | 500 | Tb3Pr4 | 33.966 | 27 | −209.46384 |  | 0.0789 |
| VASP | r2scan+rvv10 (4f in the core) | 500 | Tb3Pr4 | 33.966 | 27 | −209.46384 |  | 0.0789 |
| VASP | r2scan+rvv10 (4f in the core) | 600 | Tb3Pr4 | 33.966 | 47 | −209.47110 | −0.051 | 0.0608 |
| VASP | r2scan+rvv10 (spin, 4f in the core) | 500 | Tb7Pr3 | 33.729 | 6 | −303.93414 |  | 0.0739 |
| VASP | r2scan+rvv10 (spin, 4f in the core) | 600 | Tb7Pr3 | 32.983 | 9 | −304.12396 | −0.000 | 0.0097 |
| VASP | r2scan+rvv10 (4f in the core) | 500 | Tb7Pr3 | 32.983 | 25 | −304.08319 |  | 0.0501 |
| VASP | r2scan+rvv10 (spin, 4f in the core) | 500 | Tb7Pr3 | 32.983 | 25 | −304.08780 |  | 0.0351 |
| VASP | r2scan+rvv10 (spin, 4f in the core) | 600 | Tb7Pr3 | 32.983 | 50 | −304.09142 | −0.188 | 0.0520 |
| VASP | r2scan+rvv10 (spin, 4f in the core) | 600 | Tb7Pr3 | 32.983 | 50 | −304.09452 | −0.140 | 0.0393 |
| VASP | r2scan+rvv10 (spin, 4f in the core) | 500 | Tb5Pr4 | 34.145 | 8 | −271.46195 |  | 0.0384 |
| VASP | r2scan+rvv10 (4f in the core) | 600 | Tb5Pr4 | 33.384 | 8 | −271.48207 | 0.004 | 0.0084 |
| VASP | r2scan+rvv10 (spin, 4f in the core) | 500 | Tb5Pr4 | 33.384 | 15 | −271.34431 |  | 0.0192 |
| VASP | r2scan+rvv10 (4f in the core) | 500 | Tb5Pr4 | 33.384 | 15 | −271.34437 |  | 0.0204 |
| VASP | r2scan+rvv10 (4f in the core) | 600 | Tb5Pr4 | 33.384 | 26 | −271.35809 | 0.046 | 0.0225 |
| VASP | r2scan+rvv10 (spin, 4f in the core) | 500 | Tb2Pr5 | 35.219 | 11 | −207.68076 |  | 0.0585 |
| VASP | r2scan+rvv10 (4f in the core) | 600 | Tb2Pr5 | 34.525 | 12 | −207.73243 | −0.008 | 0.0067 |
| VASP | r2scan+rvv10 (spin, 4f in the core) | 500 | Tb2Pr5 | 34.525 | 32 | −207.70330 |  | 0.0604 |
| VASP | r2scan+rvv10 (4f in the core) | 500 | Tb2Pr5 | 34.525 | 32 | −207.70330 |  | 0.0600 |
| VASP | r2scan+rvv10 (4f in the core) | 600 | Tb2Pr5 | 34.525 | 58 | −207.68901 | 0.078 | 0.0669 |
| VASP | r2scan+rvv10 (spin, 4f in the core) | 500 | Tb3Pr2 | 33.996 | 13 | −151.13992 |  | 0.0466 |
| VASP | r2scan+rvv10 (4f in the core) | 600 | Tb3Pr2 | 33.366 | 15 | −151.15429 | 0.004 | 0.0056 |
| VASP | r2scan+rvv10 (spin, 4f in the core) | 500 | Tb3Pr2 | 33.366 | 46 | −151.15187 |  | 0.0316 |
| VASP | r2scan+rvv10 (4f in the core) | 500 | Tb3Pr2 | 33.366 | 46 | −151.15188 |  | 0.0322 |
| VASP | r2scan+rvv10 (4f in the core) | 600 | Tb3Pr2 | 33.366 | 82 | −151.15142 | −0.128 | 0.0236 |
| VASP | r2scan+rvv10 (spin, 4f in the core) | 500 | Tb3Pr5 | 34.983 | 8 | −238.71604 |  | 0.0444 |
| VASP | r2scan+rvv10 (4f in the core) | 600 | Tb3Pr5 | 34.017 | 12 | −238.64499 | 0.023 | 0.0017 |
| VASP | r2scan+rvv10 (spin, 4f in the core) | 500 | Tb3Pr5 | 34.017 | 27 | −238.64992 |  | 0.0264 |
| VASP | r2scan+rvv10 (4f in the core) | 500 | Tb3Pr5 | 34.017 | 27 | −238.64992 |  | 0.0263 |
| VASP | r2scan+rvv10 (4f in the core) | 600 | Tb3Pr5 | 34.017 | 42 | −238.64343 | 0.165 | 0.0161 |
